# HSE06 under pressure for F1-1: Al5Bi2Cl21

Its self-consistent runs, the preliminary ones and those for corrections included. Energies and band edges depend on the cutoff and k-points, and different programs and functionals share no zero. A gap that is reported also takes in k-points off these meshes
| Program | Functional | Cutoff (eV) | Cell | Å³/atom | k-points | Energy (eV) | Band edges on its mesh (eV) | Pressure (GPa) | Largest force (eV/Å) |
| --- | --- | --- | --- | --- | --- | --- | --- | --- | --- |
| Our DFT code | r2scan+rvv10 | 500 | Bi4Al10Cl42 | 24.699 | 18 | −100600.69525 | 2.0638 6.1188 | 0.041 | 0.0011 |
| Our DFT code | r2scan+rvv10 | 500 | Bi4Al10Cl42 | 24.948 | 18 | −100600.68507 | 1.9417 6.0000 | −0.178 | 0.0023 |
| Our DFT code | r2scan+rvv10 | 500 | Bi4Al10Cl42 | 24.948 | 18 | −100600.68821 | 1.9482 6.0009 | −0.141 | 0.0021 |
| Our DFT code | r2scan+rvv10 | 500 | Bi4Al10Cl42 | 24.948 | 18 | −100600.68168 | 1.9445 5.9763 | −0.200 | 0.0016 |
| Our DFT code | r2scan+rvv10 | 500 | Bi4Al10Cl42 | 24.699 | 18 | −100600.68384 | 2.0750 6.1461 | 0.116 | 0.0018 |
| Our DFT code | r2scan+rvv10 | 500 | Bi4Al10Cl42 | 24.699 | 18 | −100600.68745 | 2.0638 6.0989 | −0.020 | 0.0023 |
| Our DFT code | r2scan+rvv10 | 500 | Bi4Al10Cl42 | 24.699 | 18 | −100600.68573 | 2.0442 6.0910 | −0.056 | 0.0015 |
| Our DFT code | r2scan+rvv10 | 500 | Bi4Al10Cl42 | 24.210 | 18 | −100600.66242 | 2.2885 6.3326 | 0.381 | 0.0008 |
| Our DFT code | r2scan+rvv10 | 500 | Bi4Al10Cl42 | 25.198 | 18 | −100600.67347 | 1.8434 5.9085 | −0.250 | 0.0008 |
| Our DFT code | r2scan+rvv10 | 500 | Bi4Al10Cl42 | 24.210 | 18 | −100600.66241 | 2.2886 6.3333 | 0.383 | 0.0018 |
| Our DFT code | r2scan+rvv10 | 500 | Bi4Al10Cl42 | 25.198 | 18 | −100600.67350 | 1.8431 5.9077 | −0.252 | 0.0008 |
| Our DFT code | hse06 | 500 | Bi4Al10Cl42 | 24.699 | 3 | −100423.92949 | 1.6061 6.2955 |  |  |
| Our DFT code | r2scan+rvv10 | 500 | Bi4Al10Cl42 | 24.210 | 6 | −100600.66243 | 2.2965 6.3550 |  |  |
| Our DFT code | r2scan+rvv10 | 500 | Bi4Al10Cl42 | 24.699 | 6 | −100600.69519 | 2.0706 6.1390 |  |  |
| Our DFT code | r2scan+rvv10 | 500 | Bi4Al10Cl42 | 25.198 | 6 | −100600.67349 | 1.8486 5.9264 |  |  |
| Our DFT code | hse06 | 500 | Bi4Al10Cl42 | 24.210 | 3 | −100423.64990 | 1.8380 6.5238 |  |  |
| Our DFT code | hse06 | 500 | Bi4Al10Cl42 | 24.699 | 3 | −100423.92238 | 1.6132 6.3084 |  |  |
| Our DFT code | hse06 | 500 | Bi4Al10Cl42 | 25.198 | 3 | −100424.13865 | 1.3925 6.0962 |  |  |
